# A swap for S2: Rb9Ca5Sn4H27

Its self-consistent runs, the preliminary ones and those for corrections included. Energies and band edges depend on the cutoff and k-points, and different programs and functionals share no zero. A gap that is reported also takes in k-points off these meshes
| Program | Functional | Cutoff (eV) | Cell | Å³/atom | k-points | Energy (eV) | Band edges on its mesh (eV) | Pressure (GPa) | Largest force (eV/Å) |
| --- | --- | --- | --- | --- | --- | --- | --- | --- | --- |
| Our DFT code | r2scan+rvv10 | 500 | Rb9Ca5Sn4H27 | 19.382 | 7 | −63183.10654 | 3.3405 5.6155 | −0.041 | 0.0487 |
| Our DFT code | r2scan+rvv10 | 500 | Rb9Ca5Sn4H27 | 19.345 | 7 | −63183.10947 | 3.3496 5.6155 | 0.000 | 0.0009 |
| Our DFT code | r2scan+rvv10 | 500 | Rb9Ca5Sn4H27 | 19.345 | 31 | −63183.10945 | 3.3517 5.6104 | 0.000 | 0.0009 |
| Our DFT code | r2scan+rvv10 | 500 | Rb18Ca10Sn8H54 | 19.345 | 3 | −126365.85284 | 3.3367 5.6496 | 0.043 | 0.0100 |
| Our DFT code | r2scan+rvv10 (spin) | 500 | Rb18Ca10Sn8H54 | 19.345 | 3 | −126365.85284 | 3.3367 5.6496 | 0.043 | 0.0100 |
| Our DFT code | r2scan+rvv10 | 500 | Rb18Ca10Sn8H54 | 19.345 | 3 | −126365.70057 | 3.3134 5.6764 | 0.115 | 0.0050 |
| Our DFT code | r2scan+rvv10 (spin) | 500 | Rb18Ca10Sn8H54 | 19.345 | 3 | −126365.70057 | 3.3134 5.6764 | 0.115 | 0.0050 |
| Our DFT code | r2scan+rvv10 | 500 | Rb18Ca10Sn8H54 | 19.345 | 3 | −126365.56067 | 3.3276 5.6493 | 0.028 | 0.0028 |
| Our DFT code | r2scan+rvv10 (spin) | 500 | Rb18Ca10Sn8H54 | 19.345 | 3 | −126365.56067 | 3.3276 5.6493 | 0.028 | 0.0027 |
| Our DFT code | r2scan+rvv10 (spin) | 500 | Rb18Ca10Sn8H54 | 19.345 | 3 | −126365.56067 | 3.3276 5.6493 | 0.028 | 0.0028 |
| Our DFT code | r2scan+rvv10 | 500 | Rb9Ca5Sn4H27 | 19.345 | 13 | −63183.10940 | 3.3504 5.6155 | 0.001 | 0.0009 |
| Our DFT code | r2scan+rvv10 | 500 | Rb9Ca5Sn4H27 | 19.345 | 7 | −63183.10947 | 3.3496 5.6155 |  |  |
| Our DFT code | r2scan+rvv10 | 500 | Rb9Ca5Sn4H27 | 19.345 | 5 | −63183.10851 | 3.3375 5.6155 | 0.001 | 0.0012 |
| Our DFT code | r2scan+rvv10 | 500 | Rb18Ca10Sn8H54 | 19.345 | 7 | −126365.85403 | 3.3477 5.6496 | 0.043 | 0.0101 |
| Our DFT code | r2scan+rvv10 | 500 | Rb18Ca10Sn8H54 | 19.345 | 3 | −126366.21682 | 3.3372 5.6142 | 0.000 | 0.0105 |
